# A shear to the peak of the stress for S1: NaCr3Cl8O

Its self-consistent runs, the preliminary ones and those for corrections included. Energies and band edges depend on the cutoff and k-points, and different programs and functionals share no zero. A gap that is reported also takes in k-points off these meshes
| Program | Functional | Cutoff (eV) | Cell | Å³/atom | k-points | Energy (eV) | Band edges on its mesh (eV) | Pressure (GPa) | Largest force (eV/Å) |
| --- | --- | --- | --- | --- | --- | --- | --- | --- | --- |
| Our DFT code | r2scan+rvv10 (spin) | 500 | Na2Cr6O2Cl16 | 20.664 | 13 | −41768.52493 | 4.3671 6.1142 | −0.105 | 0.2505 |
| Our DFT code | r2scan+rvv10 (spin) | 500 | Na2Cr6O2Cl16 | 20.669 | 13 | −41768.53116 | 4.3636 6.1205 | 0.003 | 0.0056 |
| Our DFT code | r2scan+rvv10 (spin) | 500 | Na2Cr6O2Cl16 | 20.669 | 38 | −41768.53120 | 4.3667 6.1108 | 0.003 | 0.0056 |
| Our DFT code | r2scan+rvv10 (spin) | 500 | Na2Cr6O2Cl16 | 20.669 | 20 | −41768.52918 | 4.3617 6.1057 | −0.002 | 0.0019 |
| Our DFT code | r2scan+rvv10 (spin) | 500 | Na2Cr6O2Cl16 | 20.876 | 20 | −41768.51626 | 4.2442 5.9675 | −0.358 | 0.0017 |
| Our DFT code | r2scan+rvv10 (spin) | 500 | Na2Cr6O2Cl16 | 20.876 | 20 | −41768.51572 | 4.2446 5.9738 | −0.403 | 0.0021 |
| Our DFT code | r2scan+rvv10 (spin) | 500 | Na2Cr6O2Cl16 | 20.876 | 20 | −41768.52330 | 4.2526 5.9994 | −0.180 | 0.0006 |
| Our DFT code | r2scan+rvv10 (spin) | 500 | Na2Cr6O2Cl16 | 20.669 | 20 | −41768.52476 | 4.3631 6.0907 | −0.001 | 0.0005 |
| Our DFT code | r2scan+rvv10 (spin) | 500 | Na2Cr6O2Cl16 | 20.669 | 20 | −41768.52880 | 4.3601 6.1067 | 0.006 | 0.0013 |
| Our DFT code | r2scan+rvv10 (spin) | 500 | Na2Cr6O2Cl16 | 20.665 | 20 | −41768.52930 | 4.3632 6.1081 | 0.002 | 0.0013 |
| Our DFT code | r2scan+rvv10 (spin) | 500 | Na2Cr6O2Cl16 | 20.654 | 20 | −41768.50607 | 4.3653 6.1168 | 0.043 | 0.0025 |
| Our DFT code | r2scan+rvv10 (spin) | 500 | Na2Cr6O2Cl16 | 20.699 | 20 | −41768.50642 | 4.3404 6.0928 | −0.005 | 0.0010 |
| Our DFT code | r2scan+rvv10 (spin) | 500 | Na2Cr6O2Cl16 | 20.695 | 20 | −41768.50645 | 4.3427 6.0947 | −0.001 | 0.0007 |
| Our DFT code | r2scan+rvv10 (spin) | 500 | Na2Cr6O2Cl16 | 20.662 | 20 | −41768.52399 | 4.3633 6.1103 | 0.009 | 0.0012 |
| Our DFT code | r2scan+rvv10 (spin) | 500 | Na2Cr6O2Cl16 | 20.671 | 20 | −41768.52401 | 4.3582 6.1053 | −0.000 | 0.0010 |
| Our DFT code | r2scan+rvv10 (spin) | 500 | Na2Cr6O2Cl16 | 20.677 | 20 | −41768.51611 | 4.3540 6.1033 | 0.003 | 0.0021 |
| Our DFT code | r2scan+rvv10 (spin) | 500 | Na2Cr6O2Cl16 | 20.680 | 20 | −41768.51612 | 4.3521 6.1017 | 0.001 | 0.0023 |
| Our DFT code | r2scan+rvv10 (spin) | 500 | Na2Cr6O2Cl16 | 20.689 | 20 | −41768.50645 | 4.3465 6.0983 | 0.007 | 0.0006 |
| Our DFT code | r2scan+rvv10 (spin) | 500 | Na2Cr6O2Cl16 | 20.695 | 20 | −41768.50645 | 4.3432 6.0949 | −0.000 | 0.0014 |
| Our DFT code | r2scan+rvv10 (spin) | 500 | Na2Cr6O2Cl16 | 20.711 | 20 | −41768.49587 | 4.3336 6.0886 | 0.000 | 0.0018 |
| Our DFT code | r2scan+rvv10 (spin) | 500 | Na2Cr6O2Cl16 | 20.726 | 20 | −41768.48517 | 4.3250 6.0822 | 0.002 | 0.0012 |
| Our DFT code | r2scan+rvv10 (spin) | 500 | Na2Cr6O2Cl16 | 20.732 | 20 | −41768.48522 | 4.3218 6.0789 | −0.004 | 0.0005 |
| Our DFT code | r2scan+rvv10 (spin) | 500 | Na2Cr6O2Cl16 | 20.729 | 20 | −41768.48521 | 4.3240 6.0816 | 0.007 | 0.0021 |
| Our DFT code | r2scan+rvv10 (spin) | 500 | Na2Cr6O2Cl16 | 20.731 | 20 | −41768.48521 | 4.3225 6.0800 | 0.000 | 0.0009 |
| Our DFT code | r2scan+rvv10 (spin) | 500 | Na2Cr6O2Cl16 | 20.703 | 20 | −41768.50123 | 4.3383 6.0915 | −0.000 | 0.0007 |
